# A pull to the peak of the stress for F2-1: Eu3LuMg

Its self-consistent runs, the preliminary ones and those for corrections included. Energies and band edges depend on the program, functional, cutoff and k-points
| Program | Functional | Cutoff (eV) | Cell | Å³/atom | k-points | Energy (eV) | Pressure (GPa) | Largest force (eV/Å) |
| --- | --- | --- | --- | --- | --- | --- | --- | --- |
| Our DFT code | r2scan+rvv10 (spin) | 500 | Eu18Lu6Mg6 | 34.857 | 9 | −258000.08413 | 0.188 | 0.3135 |
| Our DFT code | r2scan+rvv10 (spin) | 500 | Eu18Lu6Mg6 | 34.945 | 27 | −258000.13514 | 0.002 | 0.0033 |
| Our DFT code | r2scan+rvv10 (spin) | 500 | Eu18Lu6Mg6 | 34.945 | 36 | −258000.15357 | −0.005 | 0.0094 |
| Our DFT code | r2scan+rvv10 (spin) | 500 | Eu18Lu6Mg6 | 35.097 | 36 | −258000.15002 | −0.073 | 0.0005 |
| Our DFT code | r2scan+rvv10 (spin) | 500 | Eu18Lu6Mg6 | 35.499 | 36 | −258000.13554 | −0.268 | 0.0013 |
| Our DFT code | r2scan+rvv10 (spin) | 500 | Eu18Lu6Mg6 | 35.391 | 36 | −258000.13721 | −0.247 | 0.0014 |
| Our DFT code | r2scan+rvv10 (spin) | 500 | Eu18Lu6Mg6 | 35.021 | 36 | −258000.15055 | −0.038 | 0.0014 |
| Our DFT code | r2scan+rvv10 (spin) | 500 | Eu18Lu6Mg6 | 35.224 | 36 | −258000.09801 | −0.190 | 0.0017 |
| Our DFT code | r2scan+rvv10 (spin) | 500 | Eu18Lu6Mg6 | 35.049 | 36 | −258000.12111 | −0.331 | 0.0005 |
| Our DFT code | r2scan+rvv10 (spin) | 500 | Eu18Lu6Mg6 | 34.115 | 36 | −258000.19541 | 0.156 | 0.0005 |
| Our DFT code | r2scan+rvv10 (spin) | 500 | Eu18Lu6Mg6 | 34.368 | 36 | −258000.24707 | 0.003 | 0.0016 |
| Our DFT code | r2scan+rvv10 (spin) | 500 | Eu18Lu6Mg6 | 34.322 | 36 | −258000.24715 | 0.031 | 0.0011 |
| Our DFT code | r2scan+rvv10 (spin) | 500 | Eu18Lu6Mg6 | 35.093 | 36 | −258000.14378 | −0.101 | 0.0024 |
| Our DFT code | r2scan+rvv10 (spin) | 500 | Eu18Lu6Mg6 | 35.000 | 36 | −258000.15356 | −0.251 | 0.0011 |
| Our DFT code | r2scan+rvv10 (spin) | 500 | Eu18Lu6Mg6 | 33.988 | 36 | −258000.11620 | 0.261 | 0.0008 |
| Our DFT code | r2scan+rvv10 (spin) | 500 | Eu18Lu6Mg6 | 34.346 | 36 | −258000.13073 | 0.052 | 0.0012 |
| Our DFT code | r2scan+rvv10 (spin) | 500 | Eu18Lu6Mg6 | 34.262 | 36 | −258000.13207 | 0.104 | 0.0017 |
